# A comparison of methods: Zn3Ag2As2O9 (part 1 of 2)

The nominal charges in Zn3Ag2As2O9 are Zn +2, Ag +1, As +5 and O -2.

VASP's OUTCAR for polymorph S1, relaxed in r2SCAN+D3(BJ)
  FREE ENERGIE OF THE ION-ELECTRON SYSTEM (eV)
  ---------------------------------------------------
  free  energy   TOTEN  =      -170.45476664 eV
  energy  without entropy=     -170.45476664  energy(sigma->0) =     -170.45476664
 Edisp (eV)   -1.69298
  in kB      -3.38090    -3.41470    -3.40241     0.07501     0.02355    -0.09340
  external pressure =       -3.40 kB  Pullay stress =        0.00 kB
 VOLUME and BASIS-vectors are now :
 -----------------------------------------------------------------------------
  energy-cutoff  :      600.00
  volume of cell :      201.51
      direct lattice vectors                 reciprocal lattice vectors
     5.650065159  0.002026913 -0.011719075     0.177088882  0.023702173  0.052202275
    -0.765781906  5.712239111  0.004194861     0.000049423  0.175029595  0.054101151
    -1.582766315 -1.930065268  6.245648485     0.000332249 -0.000073084  0.160173090
  length of vectors
     5.650077676  5.763342363  6.725951690     0.186137966  0.183200153  0.160173451

VASP's OUTCAR for polymorph S1, relaxed in r2SCAN+D4
  FREE ENERGIE OF THE ION-ELECTRON SYSTEM (eV)
  ---------------------------------------------------
  free  energy   TOTEN  =      -170.34899216 eV
  energy  without entropy=     -170.34899216  energy(sigma->0) =     -170.34899216
  Edisp (eV):   -1.58397
  in kB      -3.65051    -3.82486    -3.65783     0.03595    -0.00273    -0.17489
  external pressure =       -3.71 kB  Pullay stress =        0.00 kB
 VOLUME and BASIS-vectors are now :
 -----------------------------------------------------------------------------
  energy-cutoff  :      600.00
  volume of cell :      201.91
      direct lattice vectors                 reciprocal lattice vectors
     5.654840087  0.001180971 -0.016298867     0.176985479  0.023704255  0.052308739
    -0.767286366  5.715608028  0.006008792     0.000119205  0.174918713  0.054031964
    -1.588866963 -1.929628325  6.250328128     0.000461407 -0.000106346  0.160076061
  length of vectors
     5.654863699  5.766883006  6.731609422     0.186069760  0.183073819  0.160076761

VASP's OUTCAR for polymorph S1, relaxed in r2SCAN+rVV10
  FREE ENERGIE OF THE ION-ELECTRON SYSTEM (eV)
  ---------------------------------------------------
  free  energy   TOTEN  =      -163.93163163 eV
  energy  without entropy=     -163.93163163  energy(sigma->0) =     -163.93163163
  in kB      -3.95670    -3.85953    -4.05012    -0.00706    -0.04265     0.12324
  external pressure =       -3.96 kB  Pullay stress =        0.00 kB
 VOLUME and BASIS-vectors are now :
 -----------------------------------------------------------------------------
  energy-cutoff  :      600.00
  volume of cell :      201.03
      direct lattice vectors                 reciprocal lattice vectors
     5.643704795  0.008180936  0.027942133     0.176892671  0.024216518  0.052675735
    -0.775158834  5.706791096 -0.020477965    -0.000520017  0.175351857  0.053692391
    -1.595499730 -1.914866733  6.238234935    -0.000794040  0.000467149  0.160242063
  length of vectors
     5.643779895  5.759232169  6.717730949     0.186150987  0.183388705  0.160244712

VASP's OUTCAR for polymorph F2, relaxed in r2SCAN+D3(BJ)
  FREE ENERGIE OF THE ION-ELECTRON SYSTEM (eV)
  ---------------------------------------------------
  free  energy   TOTEN  =      -681.60047334 eV
  energy  without entropy=     -681.60047334  energy(sigma->0) =     -681.60047334
 Edisp (eV)   -6.74168
  in kB      -3.33380    -3.23108    -3.21811     0.00000     0.00000     0.03777
  external pressure =       -3.26 kB  Pullay stress =        0.00 kB
 VOLUME and BASIS-vectors are now :
 -----------------------------------------------------------------------------
  energy-cutoff  :      600.00
  volume of cell :      809.82
      direct lattice vectors                 reciprocal lattice vectors
     0.000000000 -7.946826826  0.000000000    -0.000000000 -0.125836390  0.000000000
    -9.875903884  0.000000000 -0.002058469    -0.101256471 -0.000000000 -0.000399610
     0.040722013 -0.000000000-10.318479731     0.000020200  0.000000000 -0.096913422
  length of vectors
     7.946826826  9.875904099 10.318560086     0.125836390  0.101257260  0.096913424

VASP's OUTCAR for polymorph F2, relaxed in r2SCAN+D4
  FREE ENERGIE OF THE ION-ELECTRON SYSTEM (eV)
  ---------------------------------------------------
  free  energy   TOTEN  =      -681.18081913 eV
  energy  without entropy=     -681.18081913  energy(sigma->0) =     -681.18081913
  Edisp (eV):   -6.31189
  in kB      -3.55726    -3.49613    -3.42862     0.00000     0.00000    -0.01937
  external pressure =       -3.49 kB  Pullay stress =        0.00 kB
 VOLUME and BASIS-vectors are now :
 -----------------------------------------------------------------------------
  energy-cutoff  :      600.00
  volume of cell :      811.26
      direct lattice vectors                 reciprocal lattice vectors
     0.000000000 -7.953637888  0.000000000    -0.000000000 -0.125728631  0.000000000
    -9.885215977  0.000000000 -0.001428147    -0.101161110 -0.000000000 -0.000406099
     0.041421732 -0.000000000-10.318337021     0.000014002  0.000000000 -0.096914786
  length of vectors
     7.953637888  9.885216080 10.318420162     0.125728631  0.101161925  0.096914787

VASP's OUTCAR for polymorph F2, relaxed in r2SCAN+rVV10
  FREE ENERGIE OF THE ION-ELECTRON SYSTEM (eV)
  ---------------------------------------------------
  free  energy   TOTEN  =      -655.50010672 eV
  energy  without entropy=     -655.50010672  energy(sigma->0) =     -655.50010672
  in kB      -3.03970    -3.00826    -3.03798     0.00000     0.00000     0.00925
  external pressure =       -3.03 kB  Pullay stress =        0.00 kB
 VOLUME and BASIS-vectors are now :
 -----------------------------------------------------------------------------
  energy-cutoff  :      600.00
  volume of cell :      806.84
      direct lattice vectors                 reciprocal lattice vectors
     0.000000000 -7.923886237  0.000000000    -0.000000000 -0.126200701  0.000000000
    -9.866604084  0.000000000 -0.000115102    -0.101351989 -0.000000000 -0.000421852
     0.042954632 -0.000000000-10.320069188     0.000001130  0.000000000 -0.096898570
  length of vectors
     7.923886237  9.866604085 10.320158581     0.126200701  0.101352867  0.096898570

VASP's OUTCAR for polymorph S13, relaxed in r2SCAN+D3(BJ)
  FREE ENERGIE OF THE ION-ELECTRON SYSTEM (eV)
  ---------------------------------------------------
  free  energy   TOTEN  =      -681.19417668 eV
  energy  without entropy=     -681.19417668  energy(sigma->0) =     -681.19417668
 Edisp (eV)   -6.57823
  in kB      -3.35539    -3.08986    -3.45564    -0.12370     0.01589    -0.07414
  external pressure =       -3.30 kB  Pullay stress =        0.00 kB
 VOLUME and BASIS-vectors are now :
 -----------------------------------------------------------------------------
  energy-cutoff  :      600.00
  volume of cell :      829.06
      direct lattice vectors                 reciprocal lattice vectors
     5.548369978 -0.002186041 -0.000734301     0.180234602  0.000111240  0.010913639
    -0.006538775 10.140221145  0.004628711     0.000038893  0.098617072  0.000288081
    -0.892263477 -0.042694507 14.735827578     0.000008969 -0.000030971  0.067862268
  length of vectors
     5.548370457 10.140224310 14.762878152     0.180564758  0.098617501  0.067862276

VASP's OUTCAR for polymorph S13, relaxed in r2SCAN+D4
  FREE ENERGIE OF THE ION-ELECTRON SYSTEM (eV)
  ---------------------------------------------------
  free  energy   TOTEN  =      -680.80464211 eV
  energy  without entropy=     -680.80464211  energy(sigma->0) =     -680.80464211
  Edisp (eV):   -6.17410
  in kB      -3.38626    -3.17453    -3.37253    -0.05688     0.05279    -0.03225
  external pressure =       -3.31 kB  Pullay stress =        0.00 kB
 VOLUME and BASIS-vectors are now :
 -----------------------------------------------------------------------------
  energy-cutoff  :      600.00
  volume of cell :      830.85
      direct lattice vectors                 reciprocal lattice vectors
     5.555715940 -0.004572930 -0.003599749     0.180002088  0.000184684  0.011008160
    -0.010906998 10.150132264  0.008059313     0.000081258  0.098520769  0.000254868
    -0.901040792 -0.037373286 14.734172090     0.000043932 -0.000053844  0.067871989
  length of vectors
     5.555718988 10.150141324 14.761744424     0.180338475  0.098521132  0.067872025

VASP's OUTCAR for polymorph S13, relaxed in r2SCAN+rVV10
  FREE ENERGIE OF THE ION-ELECTRON SYSTEM (eV)
  ---------------------------------------------------
  free  energy   TOTEN  =      -655.07056203 eV
  energy  without entropy=     -655.07056203  energy(sigma->0) =     -655.07056203
  in kB      -3.43416    -3.43269    -3.61406     0.09204    -0.01010    -0.03140
  external pressure =       -3.49 kB  Pullay stress =        0.00 kB
 VOLUME and BASIS-vectors are now :
 -----------------------------------------------------------------------------
  energy-cutoff  :      600.00
  volume of cell :      827.05
      direct lattice vectors                 reciprocal lattice vectors
     5.540404166 -0.001510016  0.023368639     0.180534975  0.000000023 -0.010130064
     0.000207996 10.131721014  0.003729677     0.000028152  0.098700023 -0.000296724
     0.826919641  0.044068602 14.737115473    -0.000286281 -0.000024979  0.067872022
  length of vectors
     5.540453654 10.131721702 14.760362821     0.180818957  0.098700473  0.067872631

VASP's OUTCAR for polymorph S17, relaxed in r2SCAN+D3(BJ)
  FREE ENERGIE OF THE ION-ELECTRON SYSTEM (eV)
  ---------------------------------------------------
  free  energy   TOTEN  =      -681.44956484 eV
  energy  without entropy=     -681.44956484  energy(sigma->0) =     -681.44956484
 Edisp (eV)   -6.79678
  in kB      -3.26625    -3.18783    -3.04308    -0.01146     0.00493     0.01602
  external pressure =       -3.17 kB  Pullay stress =        0.00 kB
 VOLUME and BASIS-vectors are now :
 -----------------------------------------------------------------------------
  energy-cutoff  :      600.00
  volume of cell :      803.20
      direct lattice vectors                 reciprocal lattice vectors
     7.807542822  0.002307989 -0.000892710     0.128081121  0.001409839  0.002343196
    -0.108190671  9.824116093  0.002885902    -0.000029901  0.101789513  0.001654537
    -0.189699076 -0.170265616 10.471557889     0.000010927 -0.000027932  0.095496518
  length of vectors
     7.807543214  9.824712238 10.474659934     0.128110311  0.101802963  0.095496523

VASP's OUTCAR for polymorph S17, relaxed in r2SCAN+D4
  FREE ENERGIE OF THE ION-ELECTRON SYSTEM (eV)
  ---------------------------------------------------
  free  energy   TOTEN  =      -681.01716446 eV
  energy  without entropy=     -681.01716446  energy(sigma->0) =     -681.01716446
  Edisp (eV):   -6.35592
  in kB      -3.65348    -3.51572    -3.41931     0.06638    -0.08002     0.01412
  external pressure =       -3.53 kB  Pullay stress =        0.00 kB
 VOLUME and BASIS-vectors are now :
 -----------------------------------------------------------------------------
  energy-cutoff  :      600.00
  volume of cell :      804.42
      direct lattice vectors                 reciprocal lattice vectors
     7.815216836  0.003049395 -0.003057468     0.127955888  0.001397169  0.002378256
    -0.107366043  9.827614704  0.003062436    -0.000039056  0.101753149  0.001652724
    -0.192808074 -0.170190015 10.473518081     0.000037365 -0.000029345  0.095479112
  length of vectors
     7.815218029  9.828201647 10.476675073     0.127985614  0.101766578  0.095479124

VASP's OUTCAR for polymorph S17, relaxed in r2SCAN+rVV10
  FREE ENERGIE OF THE ION-ELECTRON SYSTEM (eV)
  ---------------------------------------------------
  free  energy   TOTEN  =      -655.36806877 eV
  energy  without entropy=     -655.36806877  energy(sigma->0) =     -655.36806877
  in kB      -3.96698    -3.64173    -3.86743     0.15668    -0.12604    -0.04117
  external pressure =       -3.83 kB  Pullay stress =        0.00 kB
 VOLUME and BASIS-vectors are now :
 -----------------------------------------------------------------------------
  energy-cutoff  :      600.00
  volume of cell :      801.04
      direct lattice vectors                 reciprocal lattice vectors
     7.794497272 -0.004503438  0.002566427     0.128295653  0.001377706  0.002370450
    -0.105236881  9.817494897 -0.010203577     0.000058332  0.101861245  0.001579387
    -0.191674083 -0.162203079 10.468233865    -0.000031397  0.000098948  0.095528056
  length of vectors
     7.794498996  9.818064217 10.471244866     0.128324946  0.101873505  0.095528112

VASP's OUTCAR for polymorph F3, relaxed in r2SCAN+D3(BJ)
  FREE ENERGIE OF THE ION-ELECTRON SYSTEM (eV)
  ---------------------------------------------------
  free  energy   TOTEN  =      -170.26484208 eV
  energy  without entropy=     -170.26484208  energy(sigma->0) =     -170.26484208
 Edisp (eV)   -1.64876
  in kB      -3.21778    -3.46231    -3.57908     0.13046     0.08528     0.09278
  external pressure =       -3.42 kB  Pullay stress =        0.00 kB
 VOLUME and BASIS-vectors are now :
 -----------------------------------------------------------------------------
  energy-cutoff  :      600.00
  volume of cell :      206.71
      direct lattice vectors                 reciprocal lattice vectors
     5.580363062  0.001193511 -0.000176592     0.179215739 -0.074556941 -0.000520442
     2.457117131  5.906281283 -0.000381654    -0.000037529  0.169324202 -0.041523426
     0.658157130  1.538258439  6.272114557     0.000005044  0.000008204  0.159433322
  length of vectors
     5.580363192  6.396997994  6.491442895     0.194106387  0.174341279  0.159433322

VASP's OUTCAR for polymorph F3, relaxed in r2SCAN+D4
  FREE ENERGIE OF THE ION-ELECTRON SYSTEM (eV)
  ---------------------------------------------------
  free  energy   TOTEN  =      -170.16483227 eV
  energy  without entropy=     -170.16483227  energy(sigma->0) =     -170.16483227
  Edisp (eV):   -1.54301
  in kB      -3.41277    -3.24379    -3.27647     0.07716    -0.04883     0.03631
  external pressure =       -3.31 kB  Pullay stress =        0.00 kB
 VOLUME and BASIS-vectors are now :
 -----------------------------------------------------------------------------
  energy-cutoff  :      600.00
  volume of cell :      207.34
      direct lattice vectors                 reciprocal lattice vectors
     5.593475690  0.017497819  0.006419024     0.179014586 -0.074859159 -0.000602057
     2.480138996  5.930781273  0.012886480    -0.000480275  0.168903760 -0.041912646
     0.671619264  1.555718091  6.261691835    -0.000182524 -0.000270862  0.159788121
  length of vectors
     5.593506742  6.428485204  6.486918825     0.194037311  0.174026954  0.159788455

VASP's OUTCAR for polymorph F3, relaxed in r2SCAN+rVV10
  FREE ENERGIE OF THE ION-ELECTRON SYSTEM (eV)
  ---------------------------------------------------
  free  energy   TOTEN  =      -163.72903685 eV
  energy  without entropy=     -163.72903685  energy(sigma->0) =     -163.72903685
  in kB      -3.73823    -3.62759    -3.56232    -0.07937    -0.04284    -0.05704
  external pressure =       -3.64 kB  Pullay stress =        0.00 kB
 VOLUME and BASIS-vectors are now :
 -----------------------------------------------------------------------------
  energy-cutoff  :      600.00
  volume of cell :      206.26
      direct lattice vectors                 reciprocal lattice vectors
     5.574372732 -0.016112776 -0.046762492     0.178718265 -0.019242433 -0.073728547
     0.675638083  6.456434900 -0.047317531     0.000120299  0.154586379 -0.038924841
     2.505361486  1.433056069  5.698991608     0.001467453  0.001125606  0.174541482
  length of vectors
     5.574592156  6.491862398  6.388191546     0.194284297  0.159411751  0.174551280

VASP's OUTCAR for polymorph F2-2, relaxed in r2SCAN+D3(BJ)
  FREE ENERGIE OF THE ION-ELECTRON SYSTEM (eV)
  ---------------------------------------------------
  free  energy   TOTEN  =      -681.47456767 eV
  energy  without entropy=     -681.47456767  energy(sigma->0) =     -681.47456767
 Edisp (eV)   -6.79425
  in kB      -3.01502    -3.06943    -3.01027     0.03061    -0.04096    -0.03866
  external pressure =       -3.03 kB  Pullay stress =        0.00 kB
 VOLUME and BASIS-vectors are now :
 -----------------------------------------------------------------------------
  energy-cutoff  :      600.00
  volume of cell :      803.57
      direct lattice vectors                 reciprocal lattice vectors
     7.841936150  0.002349677 -0.002271961     0.127519404  0.002776111  0.002443164
    -0.215249262  9.886717710  0.000749010    -0.000029729  0.101145005  0.001991721
    -0.194130956 -0.204152375 10.364515141     0.000027955 -0.000006701  0.096483438
  length of vectors
     7.841936831  9.889060617 10.368343124     0.127573016  0.101164617  0.096483443

VASP's OUTCAR for polymorph F2-2, relaxed in r2SCAN+D4
  FREE ENERGIE OF THE ION-ELECTRON SYSTEM (eV)
  ---------------------------------------------------
  free  energy   TOTEN  =      -681.04475941 eV
  energy  without entropy=     -681.04475941  energy(sigma->0) =     -681.04475941
  Edisp (eV):   -6.35395
  in kB      -2.82068    -2.91046    -2.82078     0.04869    -0.04265    -0.02785
  external pressure =       -2.85 kB  Pullay stress =        0.00 kB
 VOLUME and BASIS-vectors are now :
 -----------------------------------------------------------------------------
  energy-cutoff  :      600.00
  volume of cell :      805.00
      direct lattice vectors                 reciprocal lattice vectors
     7.851468047  0.003076808 -0.003833763     0.127364839  0.002763021  0.002468087
    -0.214596051  9.890967586  0.001230967    -0.000038649  0.101101257  0.001986966
    -0.196450480 -0.203798823 10.365918068     0.000047110 -0.000010984  0.096470666
  length of vectors
     7.851469586  9.893295345 10.369782261     0.127418711  0.101120788  0.096470678

VASP's OUTCAR for polymorph F2-2, relaxed in r2SCAN+rVV10
  FREE ENERGIE OF THE ION-ELECTRON SYSTEM (eV)
  ---------------------------------------------------
  free  energy   TOTEN  =      -655.39058580 eV
  energy  without entropy=     -655.39058580  energy(sigma->0) =     -655.39058580
  in kB      -4.20770    -4.16316    -4.05509    -0.02971     0.06054    -0.00203
  external pressure =       -4.14 kB  Pullay stress =        0.00 kB
 VOLUME and BASIS-vectors are now :
 -----------------------------------------------------------------------------
  energy-cutoff  :      600.00
  volume of cell :      801.81
      direct lattice vectors                 reciprocal lattice vectors
     7.826140919  0.016496429 -0.013584759     0.127774196  0.003082154  0.002187120
    -0.238599040  9.884928630  0.009110626    -0.000209601  0.101157125  0.002088194
    -0.172234808 -0.214305209 10.364170304     0.000167663 -0.000084882  0.096487288
  length of vectors
     7.826170095  9.887812019 10.367816435     0.127830076  0.101178894  0.096487471

VASP's OUTCAR for polymorph S23, relaxed in r2SCAN+D3(BJ)
  FREE ENERGIE OF THE ION-ELECTRON SYSTEM (eV)
  ---------------------------------------------------
  free  energy   TOTEN  =      -681.12092189 eV
  energy  without entropy=     -681.12092189  energy(sigma->0) =     -681.12092189
 Edisp (eV)   -6.63927
  in kB      -3.52190    -3.69219    -3.01089     0.00000     0.00000     0.07061
  external pressure =       -3.41 kB  Pullay stress =        0.00 kB
 VOLUME and BASIS-vectors are now :
 -----------------------------------------------------------------------------
  energy-cutoff  :      600.00
  volume of cell :      821.57
      direct lattice vectors                 reciprocal lattice vectors
    -5.429641486  0.000000000 -0.000300579    -0.184173626  0.000000000 -0.010776631
     0.600828536  0.000000000-10.268216003     0.000005391  0.000000000 -0.097387585
     0.000000000-14.735833075  0.000000000     0.000000000 -0.067861789  0.000000000
  length of vectors
     5.429641495 10.285779251 14.735833075     0.184488645  0.097387585  0.067861789

VASP's OUTCAR for polymorph S23, relaxed in r2SCAN+D4
  FREE ENERGIE OF THE ION-ELECTRON SYSTEM (eV)
  ---------------------------------------------------
  free  energy   TOTEN  =      -680.71927142 eV
  energy  without entropy=     -680.71927142  energy(sigma->0) =     -680.71927142
  Edisp (eV):   -6.22654
  in kB      -3.53331    -3.66396    -2.92107     0.00000     0.00000     0.05489
  external pressure =       -3.37 kB  Pullay stress =        0.00 kB
 VOLUME and BASIS-vectors are now :
 -----------------------------------------------------------------------------
  energy-cutoff  :      600.00
  volume of cell :      822.98
      direct lattice vectors                 reciprocal lattice vectors
    -5.433469730  0.000000000  0.000350681    -0.184045156  0.000000000 -0.010791457
     0.602484791  0.000000000-10.275202456    -0.000006281  0.000000000 -0.097322052
     0.000000000-14.740798376  0.000000000     0.000000000 -0.067838931  0.000000000
  length of vectors
     5.433469741 10.292850599 14.740798376     0.184361262  0.097322052  0.067838931

VASP's OUTCAR for polymorph S23, relaxed in r2SCAN+rVV10
  FREE ENERGIE OF THE ION-ELECTRON SYSTEM (eV)
  ---------------------------------------------------
  free  energy   TOTEN  =      -655.02659431 eV
  energy  without entropy=     -655.02659431  energy(sigma->0) =     -655.02659431
  in kB      -2.29452    -2.61595    -2.74016     0.00000     0.00000     0.10461
  external pressure =       -2.55 kB  Pullay stress =        0.00 kB
 VOLUME and BASIS-vectors are now :
 -----------------------------------------------------------------------------
  energy-cutoff  :      600.00
  volume of cell :      820.14
      direct lattice vectors                 reciprocal lattice vectors
    -5.423468221  0.000000000 -0.019573187    -0.184342503  0.000000000 -0.011459103
     0.637746693 -0.000000000-10.259426270     0.000351693  0.000000000 -0.097449475
     0.000000000-14.736425815 -0.000000000    -0.000000000 -0.067859060  0.000000000
  length of vectors
     5.423503541 10.279228971 14.736425815     0.184698320  0.097450110  0.067859060

VASP's OUTCAR for polymorph S16, relaxed in r2SCAN+D3(BJ)
  FREE ENERGIE OF THE ION-ELECTRON SYSTEM (eV)
  ---------------------------------------------------
  free  energy   TOTEN  =      -170.27840064 eV
  energy  without entropy=     -170.27840064  energy(sigma->0) =     -170.27840064
 Edisp (eV)   -1.60850
  in kB      -2.79576    -2.90686    -2.74795    -0.00398     0.01438    -0.03033
  external pressure =       -2.82 kB  Pullay stress =        0.00 kB
 VOLUME and BASIS-vectors are now :
 -----------------------------------------------------------------------------
  energy-cutoff  :      600.00
  volume of cell :      211.52
      direct lattice vectors                 reciprocal lattice vectors
     5.305198384  0.000971796 -0.001769572     0.188500025 -0.027759056  0.001724615
     0.904380297  6.141539667  0.004428433    -0.000043136  0.162860731 -0.039884694
     0.174778763  1.590266131  6.493327099     0.000051400 -0.000118636  0.154031926
  length of vectors
     5.305198768  6.207771968  6.687510060     0.190540806  0.167673517  0.154031980

VASP's OUTCAR for polymorph S16, relaxed in r2SCAN+D4
  FREE ENERGIE OF THE ION-ELECTRON SYSTEM (eV)
  ---------------------------------------------------
  free  energy   TOTEN  =      -170.18328259 eV
  energy  without entropy=     -170.18328259  energy(sigma->0) =     -170.18328259
  Edisp (eV):   -1.51108
  in kB      -1.77544    -1.86232    -1.73430    -0.00998     0.02720    -0.05416
  external pressure =       -1.79 kB  Pullay stress =        0.00 kB
 VOLUME and BASIS-vectors are now :
 -----------------------------------------------------------------------------
  energy-cutoff  :      600.00
  volume of cell :      211.82
      direct lattice vectors                 reciprocal lattice vectors
     5.304144071 -0.000695826 -0.003404432     0.188529354 -0.027664338  0.001793223
     0.902273996  6.149324211  0.006608830    -0.000004295  0.162663049 -0.039938696
     0.172246432  1.594896397  6.495704512     0.000098814 -0.000179995  0.153989464
  length of vectors
     5.304145209  6.215169369  6.690854987     0.190556681  0.167494379  0.153989600

VASP's OUTCAR for polymorph S16, relaxed in r2SCAN+rVV10
  FREE ENERGIE OF THE ION-ELECTRON SYSTEM (eV)
  ---------------------------------------------------
  free  energy   TOTEN  =      -163.73615095 eV
  energy  without entropy=     -163.73615095  energy(sigma->0) =     -163.73615095
  in kB      -2.38500    -2.63993    -2.52931     0.12905     0.03892     0.00562
  external pressure =       -2.52 kB  Pullay stress =        0.00 kB
 VOLUME and BASIS-vectors are now :
 -----------------------------------------------------------------------------
  energy-cutoff  :      600.00
  volume of cell :      210.99
      direct lattice vectors                 reciprocal lattice vectors
     5.304755659 -0.004242444  0.010271555     0.188483772 -0.027925701  0.002061334
     0.908106508  6.128470676 -0.010429131     0.000208065  0.163073772 -0.040101505
     0.165354538  1.594844312  6.486332215    -0.000298143  0.000306423  0.154102591
  length of vectors
     5.304767300  6.195394985  6.681569883     0.190552423  0.167932216  0.154103184

VASP's OUTCAR for polymorph S82, relaxed in r2SCAN+D3(BJ)
  FREE ENERGIE OF THE ION-ELECTRON SYSTEM (eV)
  ---------------------------------------------------
  free  energy   TOTEN  =      -340.06757423 eV
  energy  without entropy=     -340.06757423  energy(sigma->0) =     -340.06757423
 Edisp (eV)   -2.99163
  in kB      -4.00024    -3.77821    -3.87684    -0.07629    -0.17772    -0.11176
  external pressure =       -3.89 kB  Pullay stress =        0.00 kB
 VOLUME and BASIS-vectors are now :
 -----------------------------------------------------------------------------
  energy-cutoff  :      600.00
  volume of cell :      454.77
      direct lattice vectors                 reciprocal lattice vectors
     5.257287032  0.014316636  0.010418428     0.190075238  0.015973163  0.047150442
    -0.740348547  8.792804939  0.005790485    -0.000314772  0.113701139  0.002594560
    -2.419186003 -0.231023132  9.830608179    -0.000201255 -0.000083901  0.101671608
  length of vectors
     5.257316849  8.823920228 10.126533946     0.196486392  0.113731173  0.101671842

VASP's OUTCAR for polymorph S82, relaxed in r2SCAN+D4
  FREE ENERGIE OF THE ION-ELECTRON SYSTEM (eV)
  ---------------------------------------------------
  free  energy   TOTEN  =      -339.91266662 eV
  energy  without entropy=     -339.91266662  energy(sigma->0) =     -339.91266662
  Edisp (eV):   -2.82972
  in kB      -3.38395    -3.05545    -3.09959    -0.11460    -0.13220    -0.09956
  external pressure =       -3.18 kB  Pullay stress =        0.00 kB
 VOLUME and BASIS-vectors are now :
 -----------------------------------------------------------------------------
  energy-cutoff  :      600.00
  volume of cell :      455.96
      direct lattice vectors                 reciprocal lattice vectors
     5.263706319  0.017939255  0.016254987     0.189781592  0.015803469  0.046873808
    -0.735209593  8.794496013  0.011641933    -0.000395142  0.113671132  0.002505902
    -2.411413730 -0.225290263  9.839232638    -0.000313063 -0.000160606  0.101553539
  length of vectors
     5.263761987  8.825181516 10.132925085     0.196122299  0.113699437  0.101554148
